# Ideal strength: NaCuAgAuO2, polymorph F1 (part 1 of 2)

The nominal charges in NaCuAgAuO2 are Na +1, Cu +1, Ag +1, Au +1 and O -2.

## Ideal strength of NaCuAgAuO2, polymorph F1

The ideal strength is the highest stress that a perfect crystal bears before it gives way. A real one fails at its flaws far sooner, but the ideal strength sets the limit, and shows which bonds go first and whether shear or tension is the easier way to fail.

This polymorph has several orderings, and the values are for one of them: F1-1, 24 atoms in P21/m, standing for 85% of the weight at 300 K.

The settings and the unstrained structure are those of the elastic constants: VASP with plane waves up to 600 eV and r²SCAN+rVV10 with a Hubbard U of 3.7 eV on Cu's d shell (fitted to HSE06's moment), in a cell of 24 atoms with a 15×7×3 k-mesh. In this calculation the cell at rest has no gap, so every cell's levels are filled by linear tetrahedra, whether or not its distortion opens one. There is no spin–orbit coupling. The spins are in the lowest collinear order that was found for this structure. A load is applied in steps, each to the last one's relaxed cell. One strain is imposed, and the other five and the atoms relax until those stresses match the unstrained cell's, to forces under 10 meV/Å, or 20 after eight points. A relaxation starts from a guess in the open learned potential PET-OMat, where that stays near the start. That guess could break a bond too soon, so where the stress falls by over 3% straight after its highest, the step is done again without it. A load ends once its stress has fallen by about 2% from its highest, or after twelve steps or 1,200 core-hours, or at a step that doesn't settle. So only the first peak is found, which may be a slip or a change of structure rather than a fracture. The first pull is across the most widely spaced planes. The shear slides the most widely spaced planes along their shortest repeat, in one sense only. The cell keeps whatever symmetry the load leaves it, so a weaker way of failing that breaks that symmetry, or needs a larger cell, would be missed. The numbers of k-points and of points in the Fourier grids stay as they were, so along a stretch the k-mesh gets finer and the grids coarser.

For each point the listings have VASP's last cycle, its energy in eV and its stress, and then the largest force. The stress is in kbar, in the order xx, yy, zz, xy, yz, zx, and is positive in compression. In the tables it is multiplied by −0.1 and resolved on the load. It is the true stress, and the strain is the engineering one. Normal stresses first have the finite basis's offset taken off, which is 0.841 GPa, with tension positive, times the unstrained volume over the cell's own. The unstrained cell keeps a stress of 0.143 0.238 0.193 0.011 0.007 0.013 GPa, with tension positive and in the order xx, yy, zz, yz, xz, xy. Indices are the conventional cell's, and Cartesian directions refer to the frame that has x along b and y along a. The unstrained cell's last point was:

```
DAV:  14    -0.385939096135E+03   -0.64101E-08   -0.35550E-08 69060   0.269E-03
   1 F= -.38593910E+03 E0= -.38593910E+03  d E =0.000000E+00  mag=     1.5734
  in kB      -9.83111   -10.78621   -10.33285    -0.12777    -0.11491    -0.07029
```

### The pull across (0 0 1)

In Cartesian axes the pull is along (0.00, 0.00, 1.00). Each step adds a strain of 3% to the last cell.

Step 1:

```
point 1
DAV:  40    -0.385887791352E+03   -0.93702E-06   -0.87355E-06141240   0.604E-02
   1 F= -.38588779E+03 E0= -.38588779E+03  d E =0.000000E+00  mag=     1.4364
  in kB      -8.15061    -9.43152   -25.15663    -0.04847     0.34934    -0.06435
  largest force 60.4 meV/Å
point 2
DAV:  21    -0.385890110084E+03   -0.33178E-06   -0.28482E-06102735   0.110E-02
   1 F= -.38589011E+03 E0= -.38589011E+03  d E =0.000000E+00  mag=     1.4127
  in kB      -9.59738   -10.03854   -22.24540    -0.13751    -0.08868    -0.06923
  largest force 27.2 meV/Å
point 3
DAV:  12    -0.385890105277E+03    0.20538E-06   -0.71516E-07 71460   0.188E-02
   1 F= -.38589011E+03 E0= -.38589011E+03  d E =0.000000E+00  mag=     1.3975
  in kB     -10.14453   -11.08662   -21.81929    -0.15494    -0.26063    -0.07424
  largest force 25.8 meV/Å
point 4
DAV:  11    -0.385890605529E+03    0.12092E-06   -0.29734E-06100380   0.193E-02
   1 F= -.38589061E+03 E0= -.38589061E+03  d E =0.000000E+00  mag=     1.4031
  in kB     -10.28802   -11.30982   -22.88295    -0.12394    -0.13254    -0.06468
  largest force 7.8 meV/Å
point 5
DAV:  10    -0.385890731682E+03   -0.60040E-06   -0.31422E-06 99945   0.242E-02
   1 F= -.38589073E+03 E0= -.38589073E+03  d E =0.000000E+00  mag=     1.4056
  in kB      -9.39782   -10.39264   -22.44525    -0.12857    -0.06130    -0.07887
  largest force 17.4 meV/Å
point 6
DAV:  11    -0.385890709204E+03    0.84512E-06   -0.26841E-06 99450   0.260E-02
   1 F= -.38589071E+03 E0= -.38589071E+03  d E =0.000000E+00  mag=     1.4041
  in kB      -9.22297   -10.22773   -22.10625    -0.13091    -0.16648    -0.06659
  largest force 4.9 meV/Å
```

The last point's cell, positions and forces are:

```
  volume of cell :      319.93
      direct lattice vectors                 reciprocal lattice vectors
     2.813720929 -0.002992477  0.000226205     0.355400764 -0.000485198 -0.000087704
     0.008156315  5.973425975  0.005310684     0.000178205  0.167409638 -0.001983531
     0.005005293  0.225529004 19.035057866    -0.000004273 -0.000046701  0.052535199

 POSITION                                       TOTAL-FORCE (eV/Angst)
 -----------------------------------------------------------------------------------
      0.70866      1.24563     13.83575         0.000025     -0.000386      0.000822
      2.12092      5.70009     11.01262         0.000108     -0.000207     -0.000296
      0.70597      0.49587      8.02797        -0.000108      0.000207      0.000296
      2.11822      4.95033      5.20485        -0.000025      0.000386     -0.000822
      0.71171      3.81638     13.63032        -0.000010     -0.000680      0.000540
      2.11541      2.10418     10.60440         0.000045      0.000161     -0.000841
      0.71147      4.09178      8.43620        -0.000045     -0.000161      0.000841
      2.11517      2.37958      5.41028         0.000010      0.000680     -0.000540
      0.70573      0.64932      5.74239        -0.000218      0.000225      0.001323
      2.12116      5.54665     13.29821         0.000218     -0.000225     -0.001323
      0.71128      3.88812     10.84582         0.000020     -0.000877     -0.000319
      2.11560      2.30785      8.19477        -0.000020      0.000877      0.000319
      2.11704      2.52473     13.69052         0.001765     -0.002744     -0.002507
      0.70724      0.91868     10.79724         0.000381      0.002824      0.001327
      0.70984      3.67123      5.35008        -0.001765      0.002744      0.002507
      2.11964      5.27729      8.24335        -0.000381     -0.002824     -0.001327
      2.11729      5.26240      3.03534         0.000560     -0.004650      0.001128
      0.70959      0.93356     16.00526        -0.000560      0.004650     -0.001128
      2.11406      2.20771      3.13161         0.000831     -0.004180      0.002474
      0.71282      3.98825     15.90899        -0.000831      0.004180     -0.002474
      0.70464      0.76638      1.04662         0.000082      0.000142      0.000826
      2.12225      5.42959     17.99398        -0.000082     -0.000142     -0.000826
      0.70864      3.71071      1.06523         0.000093     -0.000218      0.000323
      2.11824      2.48526     17.97537        -0.000093      0.000218     -0.000323
 -----------------------------------------------------------------------------------
    total drift:                                0.000000     -0.000000     -0.000000
```

Step 2:

```
point 1
DAV:  30    -0.385796322255E+03   -0.18747E-06   -0.25850E-06111525   0.317E-02
   1 F= -.38579632E+03 E0= -.38579632E+03  d E =0.000000E+00  mag=     1.2720
  in kB      -6.69720    -9.14552   -28.93693    -0.16449     0.63367    -0.01982
  largest force 62.9 meV/Å
point 2
DAV:  14    -0.385801423866E+03   -0.35726E-06   -0.19054E-06 99300   0.191E-02
   1 F= -.38580142E+03 E0= -.38580142E+03  d E =0.000000E+00  mag=     1.2531
  in kB      -9.69970   -10.45461   -23.98081    -0.16085     0.09949    -0.07591
  largest force 15.4 meV/Å
point 3
DAV:  12    -0.385801335667E+03    0.38625E-06   -0.46477E-06126540   0.279E-02
   1 F= -.38580134E+03 E0= -.38580134E+03  d E =0.000000E+00  mag=     1.2481
  in kB      -9.46899   -10.39505   -22.81088    -0.13052    -0.21454    -0.06540
  largest force 19.2 meV/Å
point 4
DAV:  11    -0.385801549228E+03    0.12715E-06   -0.17637E-06 89745   0.176E-02
   1 F= -.38580155E+03 E0= -.38580155E+03  d E =0.000000E+00  mag=     1.2514
  in kB      -9.63195   -10.56985   -23.99393    -0.13537    -0.01369    -0.08030
  largest force 5.9 meV/Å
point 5
DAV:  11    -0.385801484694E+03   -0.66512E-06   -0.15785E-06 73755   0.249E-02
   1 F= -.38580148E+03 E0= -.38580148E+03  d E =0.000000E+00  mag=     1.2496
  in kB      -9.16697   -10.20925   -23.31477    -0.10421    -0.34188    -0.04119
  largest force 20.5 meV/Å
point 6
DAV:  11    -0.385801600288E+03    0.14355E-06   -0.14433E-06 75420   0.191E-02
   1 F= -.38580160E+03 E0= -.38580160E+03  d E =0.000000E+00  mag=     1.2512
  in kB      -9.29011   -10.24588   -23.48051    -0.12930    -0.12190    -0.06853
  largest force 7.1 meV/Å
point 7
DAV:  31    -0.385801600626E+03   -0.40975E-06   -0.25940E-06110520   0.128E-02
   1 F= -.38580160E+03 E0= -.38580160E+03  d E =0.000000E+00  mag=     1.2515
  in kB      -9.24878   -10.20693   -23.41396    -0.12807    -0.15204    -0.06338
  largest force 1.4 meV/Å
```

The last point's cell, positions and forces are:

```
  volume of cell :      326.41
      direct lattice vectors                 reciprocal lattice vectors
     2.809119400 -0.003005300  0.000345900     0.355982939 -0.000484247 -0.000099287
     0.008067400  5.926757000  0.018576900     0.000180800  0.168733299 -0.002299610
     0.005831900  0.267203300 19.606432500    -0.000006452 -0.000159865  0.051005850

 POSITION                                       TOTAL-FORCE (eV/Angst)
 -----------------------------------------------------------------------------------
      0.70863      1.24270     14.34897        -0.000172     -0.001393      0.000056
      2.11786      5.66394     11.46116        -0.000133     -0.001290      0.000472
      0.70516      0.52701      8.16419         0.000133      0.001290     -0.000472
      2.11439      4.94826      5.27638         0.000172      0.001393     -0.000056
      0.71166      3.81001     14.23289        -0.000125     -0.000921     -0.000286
      2.11250      2.09758     10.90630        -0.000062      0.000832     -0.000561
      0.71052      4.09338      8.71906         0.000062     -0.000832      0.000561
      2.11136      2.38095      5.39247         0.000125      0.000921      0.000286
      0.70422      0.68152      5.87290         0.000236      0.000742      0.000137
      2.11880      5.50944     13.75245        -0.000236     -0.000742     -0.000137
      0.71057      3.88728     11.10147         0.000171      0.000193     -0.000772
      2.11245      2.30368      8.52389        -0.000171     -0.000193      0.000772
      2.11469      2.52270     14.24722        -0.000056     -0.000931      0.000267
      0.70659      0.92198     11.17520         0.000043     -0.000486     -0.000345
      0.70832      3.66825      5.37814         0.000056      0.000931     -0.000267
      2.11643      5.26897      8.45016        -0.000043      0.000486      0.000345
      2.11347      5.21433      3.09202         0.000090      0.000044     -0.000278
      0.70955      0.97663     16.53333        -0.000090     -0.000044      0.000278
      2.11055      2.18480      3.14401         0.000002     -0.000083     -0.001188
      0.71247      4.00616     16.48135        -0.000002      0.000083      0.001188
      0.70340      0.75094      1.06199         0.000072      0.000775     -0.001187
      2.11962      5.44001     18.56336        -0.000072     -0.000775      0.001187
      0.70740      3.69022      1.08013         0.000042      0.000621     -0.001075
      2.11562      2.50074     18.54523        -0.000042     -0.000621      0.001075
 -----------------------------------------------------------------------------------
    total drift:                                0.000000     -0.000000     -0.000000
```

Step 3:

```
point 1
DAV:  27    -0.385707889114E+03   -0.16842E-06   -0.23377E-06100545   0.349E-02
   1 F= -.38570789E+03 E0= -.38570789E+03  d E =0.000000E+00  mag=     1.1424
  in kB      -7.38943    -8.75534   -27.29186    -0.16308     0.01219    -0.01888
  largest force 76.8 meV/Å
point 2
DAV:  13    -0.385710269738E+03    0.51626E-06   -0.16499E-06 76170   0.216E-02
   1 F= -.38571027E+03 E0= -.38571027E+03  d E =0.000000E+00  mag=     1.1246
  in kB      -9.60365   -10.28090   -24.56282    -0.14977    -0.14947    -0.07444
  largest force 17.6 meV/Å
point 3
DAV:  14    -0.385708916778E+03   -0.11283E-05   -0.25051E-06 89760   0.175E-02
   1 F= -.38570892E+03 E0= -.38570892E+03  d E =0.000000E+00  mag=     1.1210
  in kB      -9.65495   -10.51125   -22.56418    -0.14017    -0.13788    -0.07522
  largest force 23.3 meV/Å
point 4
DAV:  11    -0.385710278070E+03    0.62231E-07   -0.92139E-06169740   0.384E-02
   1 F= -.38571028E+03 E0= -.38571028E+03  d E =0.000000E+00  mag=     1.1236
  in kB      -9.37895   -10.26833   -24.09812    -0.12206     0.05269    -0.08219
  largest force 7.7 meV/Å
point 5
DAV:  27    -0.385710278054E+03   -0.56028E-06   -0.10485E-06 86805   0.308E-02
   1 F= -.38571028E+03 E0= -.38571028E+03  d E =0.000000E+00  mag=     1.1237
  in kB      -9.38903   -10.32714   -24.07750    -0.12353    -0.06772    -0.06640
  largest force 10.4 meV/Å
point 6
DAV:  28    -0.385710226750E+03    0.44417E-06   -0.13130E-06 84990   0.213E-02
   1 F= -.38571023E+03 E0= -.38571023E+03  d E =0.000000E+00  mag=     1.1262
  in kB      -9.09564   -10.14818   -23.82325    -0.12480    -0.09928    -0.07152
  largest force 14.6 meV/Å
point 7
DAV:  11    -0.385710054193E+03    0.11985E-05   -0.40515E-06124035   0.232E-02
   1 F= -.38571005E+03 E0= -.38571005E+03  d E =0.000000E+00  mag=     1.1247
  in kB      -9.38995   -10.16811   -23.95107    -0.12190    -0.09583    -0.09209
  largest force 13.9 meV/Å
point 8
DAV:  11    -0.385710289549E+03    0.84473E-06   -0.27941E-06108540   0.194E-02
   1 F= -.38571029E+03 E0= -.38571029E+03  d E =0.000000E+00  mag=     1.1259
  in kB      -9.38666   -10.34865   -23.95945    -0.12548    -0.22011    -0.04552
  largest force 7.6 meV/Å
```

The last point's cell, positions and forces are:

```
  volume of cell :      332.91
      direct lattice vectors                 reciprocal lattice vectors
     2.804498470 -0.003003350  0.000277278     0.356569482 -0.000485220 -0.000086269
     0.008006656  5.878387250  0.030350476     0.000182443  0.170127636 -0.002556338
     0.005298938  0.303444785 20.195022754    -0.000005170 -0.000255673  0.049520994

 POSITION                                       TOTAL-FORCE (eV/Angst)
 -----------------------------------------------------------------------------------
      0.70622      1.26030     14.88827        -0.000148      0.000361      0.000412
      2.11385      5.63526     11.92573        -0.000025      0.000362      0.000047
      0.70395      0.54357      8.29992         0.000025     -0.000362     -0.000047
      2.11158      4.91853      5.33738         0.000148     -0.000361     -0.000412
      0.70923      3.82462     14.83944        -0.000047      0.000153      0.000250
      2.10853      2.09166     11.21696        -0.000022     -0.000137     -0.000263
      0.70927      4.08717      9.00869         0.000022      0.000137      0.000263
      2.10857      2.35421      5.38621         0.000047     -0.000153     -0.000250
      0.70382      0.68341      5.99897        -0.000618     -0.005972      0.000675
      2.11398      5.49542     14.22668         0.000618      0.005972     -0.000675
      0.70893      3.89618     11.37449         0.000027     -0.000474      0.000060
      2.10887      2.28265      8.85116        -0.000027      0.000474     -0.000060
      2.10998      2.54009     14.82163         0.001160     -0.007565      0.000137
      0.70495      0.93165     11.56515         0.000180     -0.001449      0.000526
      0.70783      3.63874      5.40402        -0.001160      0.007565     -0.000137
      2.11286      5.24718      8.66050        -0.000180      0.001449     -0.000526
      2.11021      5.16026      3.14277        -0.000563      0.004452     -0.001384
      0.70760      1.01857     17.08289         0.000563     -0.004452      0.001384
      2.10751      2.15635      3.15827        -0.000618      0.004552      0.000675
      0.71029      4.02248     17.06738         0.000618     -0.004552     -0.000675
      0.70241      0.73450      1.07587         0.000012      0.000093     -0.000212
      2.11539      5.44433     19.14978        -0.000012     -0.000093      0.000212
      0.70640      3.66340      1.09482         0.000001      0.000133     -0.000192
      2.11140      2.51543     19.13083        -0.000001     -0.000133      0.000192
 -----------------------------------------------------------------------------------
    total drift:                                0.000000     -0.000000      0.000000
```

The table follows the longest of each kind of bond that the unstrained crystal has, which are the contacts within 1.2 times an atom's nearest distance and under 1 Å longer than the sum of the covalent radii, or else under 1.1 times that sum, counting only a cation's distances to anions. Together, the steps are:

| strain (%) | stress (GPa) | energy (meV/atom) | volume (Å³/atom) | space group | cell's moment (μB) | largest atom's moment (μB) | longest Ag–O (Å) | longest Cu–O (Å) | longest Na–O (Å) |
| --- | --- | --- | --- | --- | --- | --- | --- | --- | --- |
| 0.00 | 0.193 | 0.00 | 13.091 | P21/m | 1.57 | 0.63 | 2.277 | 1.919 | 2.571 |
| 3.00 | 1.385 | 2.02 | 13.330 | P21/m | 1.40 | 0.61 | 2.285 | 1.910 | 2.785 |
| 6.09 | 1.532 | 5.73 | 13.601 | P21/m | 1.25 | 0.60 | 2.257 | 1.904 | 3.132 |
| 9.27 | 1.603 | 9.53 | 13.871 | P21/m | 1.13 | 0.59 | 2.237 | 1.901 | 3.466 |

In the relaxed steps the other five stresses stay within 0.046 GPa of the unstrained cell's. The first step's rise in stress over its strain is 39.7 GPa, where the elastic tensor, calculated separately, gives 55.8 for a very small one. The work of a step is the mean of stress times volume at its two ends, times its logarithmic strain, summed over the components. Up to step 3 that comes to 9.0 meV per atom, against a rise in energy of 9.5.

The stress was at its highest in the last relaxed step, and the steps ended there, so that stress, 1.60 GPa at a strain of 9.3%, is only a lower bound on this path's strength.

### The pull along [0 1 0]

In Cartesian axes the pull is along (1.00, 0.00, 0.00). Each step adds a strain of 3% to the last cell.

Step 1:

```
point 1
DAV:  36    -0.385759052172E+03   -0.11634E-05   -0.61358E-07 78450   0.737E-03
   1 F= -.38575905E+03 E0= -.38575905E+03  d E =0.000000E+00  mag=     1.5834
  in kB     -69.01629    -5.57803    -9.73081     0.01998    -0.65283    -0.08456
  largest force 78.5 meV/Å
point 2
DAV:  12    -0.385761619023E+03    0.10096E-05   -0.33036E-06100080   0.274E-02
   1 F= -.38576162E+03 E0= -.38576162E+03  d E =0.000000E+00  mag=     1.5851
  in kB     -70.12584   -10.54193   -10.29815    -0.05288    -0.12960    -0.07791
  largest force 15.5 meV/Å
point 3
DAV:  12    -0.385761595727E+03   -0.10151E-05   -0.48823E-07 71100   0.202E-02
   1 F= -.38576160E+03 E0= -.38576160E+03  d E =0.000000E+00  mag=     1.5798
  in kB     -69.93350   -10.78675   -10.01535    -0.06139    -0.06164    -0.06745
  largest force 9.9 meV/Å
```

The last point's cell, positions and forces are:

```
  volume of cell :      316.58
      direct lattice vectors                 reciprocal lattice vectors
     2.907520531 -0.003242338  0.000032427     0.343935158 -0.000453205 -0.000065913
     0.007880041  5.982448394 -0.015934213     0.000186416  0.167151542 -0.001447141
     0.003695576  0.157567179 18.200223274    -0.000000450  0.000146341  0.054943114

 POSITION                                       TOTAL-FORCE (eV/Angst)
 -----------------------------------------------------------------------------------
      0.73182      1.18565     13.13062        -0.000070      0.001429     -0.000419
      2.19058      5.67646     10.42739         0.000006      0.000694      0.002450
      0.72852      0.46032      7.75693        -0.000006     -0.000694     -0.002450
      2.18727      4.95112      5.05370         0.000070     -0.001429      0.000419
      0.73486      3.74765     12.90872        -0.000048     -0.005205     -0.000314
      2.18529      2.06722     10.20990         0.000102     -0.003277      0.000125
      0.73381      4.06956      7.97443        -0.000102      0.003277     -0.000125
      2.18424      2.38912      5.27560         0.000048      0.005205      0.000314
      0.72808      0.65582      5.48814        -0.000050      0.001622     -0.000027
      2.19101      5.48095     12.69619         0.000050     -0.001622      0.000027
      0.73429      3.85429     10.38956         0.000371      0.002319     -0.000530
      2.18480      2.28248      7.79476        -0.000371     -0.002319      0.000530
      2.18713      2.45593     12.96273         0.000058     -0.002715     -0.004075
      0.73027      0.88304     10.31320        -0.000024     -0.007469     -0.006448
      0.73197      3.68085      5.22159        -0.000058      0.002715      0.004075
      2.18882      5.25373      7.87112         0.000024      0.007469      0.006448
      2.18765      5.27769      2.90685         0.000042     -0.001634      0.001069
      0.73145      0.85909     15.27747        -0.000042      0.001634     -0.001069
      2.18386      2.22939      3.02544         0.000108     -0.000333      0.002243
      0.73523      3.90738     15.15888        -0.000108      0.000333     -0.002243
      0.72791      0.77595      1.00126         0.000108     -0.000148     -0.000282
      2.19118      5.36082     17.18306        -0.000108      0.000148      0.000282
      0.73184      3.71612      1.01441        -0.000035     -0.000458     -0.000652
      2.18726      2.42066     17.16991         0.000035      0.000458      0.000652
 -----------------------------------------------------------------------------------
    total drift:                                0.000000     -0.000000      0.000000
```

Step 2:

```
point 1
DAV:  50    -0.385259808180E+03    0.97795E-06   -0.63821E-06117795   0.398E-02
   1 F= -.38525981E+03 E0= -.38525981E+03  d E =0.000000E+00  mag=     1.8197
  in kB    -117.48051    -5.56219   -11.24894     0.02521    -0.73389    -0.06025
  largest force 124.7 meV/Å
point 2
DAV:  11    -0.385263411593E+03   -0.78185E-06   -0.29060E-06 99765   0.454E-02
   1 F= -.38526341E+03 E0= -.38526341E+03  d E =0.000000E+00  mag=     1.8560
  in kB    -117.93835   -11.24196   -10.89940     0.03240     0.06386    -0.06872
  largest force 33.8 meV/Å
point 3
DAV:  20    -0.385262538020E+03   -0.60117E-06   -0.15275E-06 89055   0.233E-02
   1 F= -.38526254E+03 E0= -.38526254E+03  d E =0.000000E+00  mag=     1.8721
  in kB    -117.12378   -11.66508    -9.39643    -0.00502    -0.33097    -0.07712
  largest force 35.2 meV/Å
point 4
DAV:  48    -0.385269280456E+03   -0.15816E-06   -0.25667E-06104880   0.270E-02
   1 F= -.38526928E+03 E0= -.38526928E+03  d E =0.000000E+00  mag=     1.6876
  in kB    -115.70735   -10.00993   -10.33264     0.07563    -0.08924    -0.06725
  largest force 56.7 meV/Å
point 5
DAV:  37    -0.385272408767E+03   -0.11618E-05   -0.22049E-06 97815   0.179E-02
   1 F= -.38527241E+03 E0= -.38527241E+03  d E =0.000000E+00  mag=     1.6136
  in kB    -115.11413   -10.46847   -10.22757     0.01405    -0.32528    -0.08779
  largest force 30.1 meV/Å
point 6
DAV:  13    -0.385272379529E+03   -0.39353E-06   -0.25632E-06 94920   0.213E-02
   1 F= -.38527238E+03 E0= -.38527238E+03  d E =0.000000E+00  mag=     1.6037
  in kB    -114.97413   -10.55812   -10.29741     0.00887     0.14135    -0.03906
  largest force 27.0 meV/Å
point 7
DAV:  11    -0.385272610376E+03   -0.20237E-06   -0.41998E-06116310   0.240E-02
   1 F= -.38527261E+03 E0= -.38527261E+03  d E =0.000000E+00  mag=     1.5975
  in kB    -114.94943   -10.73907   -10.34619    -0.00281    -0.05187    -0.02870
  largest force 19.0 meV/Å
point 8
DAV:  12    -0.385272594807E+03   -0.90832E-06   -0.28078E-06 97230   0.238E-02
   1 F= -.38527259E+03 E0= -.38527259E+03  d E =0.000000E+00  mag=     1.5915
  in kB    -114.79300   -10.68531    -9.99641    -0.04196    -0.55837    -0.14782
  largest force 31.6 meV/Å
point 9
DAV:  11    -0.385272861701E+03    0.10822E-05   -0.24777E-06 99180   0.309E-02
   1 F= -.38527286E+03 E0= -.38527286E+03  d E =0.000000E+00  mag=     1.5959
  in kB    -114.82848   -10.58452   -10.14143     0.00272     0.00376    -0.05377
  largest force 12.2 meV/Å
point 10
DAV:  12    -0.385272930362E+03   -0.29309E-06   -0.78296E-07 71115   0.134E-02
   1 F= -.38527293E+03 E0= -.38527293E+03  d E =0.000000E+00  mag=     1.5946
  in kB    -115.00154   -10.72037   -10.17929    -0.01384    -0.04315    -0.07252
  largest force 14.5 meV/Å
point 11
DAV:  11    -0.385273024318E+03    0.26519E-06   -0.54137E-07 71100   0.108E-02
   1 F= -.38527302E+03 E0= -.38527302E+03  d E =0.000000E+00  mag=     1.5962
  in kB    -114.85357   -10.53766   -10.06377     0.00048    -0.13465    -0.07174
  largest force 9.7 meV/Å
```

The last point's cell, positions and forces are:

```
  volume of cell :      318.30
      direct lattice vectors                 reciprocal lattice vectors
     2.994746366 -0.003097636  0.000090647     0.333917611 -0.000469461 -0.000073666
     0.008361728  5.952466951 -0.031571740     0.000173794  0.167991918 -0.001020174
     0.004091489  0.108425437 17.855097142    -0.000001388  0.000297049  0.056004613

 POSITION                                       TOTAL-FORCE (eV/Angst)
 -----------------------------------------------------------------------------------
      0.75083      1.12697     12.86322        -0.000007      0.000962     -0.000137
      2.25566      5.61191     10.18239         0.000168     -0.001759      0.000056
      0.75154      0.44589      7.64123        -0.000168      0.001759     -0.000056
      2.25637      4.93083      4.96040         0.000007     -0.000962      0.000137
      0.75410      3.68205     12.64651         0.000252      0.000509     -0.000677
      2.24994      2.02765     10.07520        -0.000122      0.002230     -0.001571
      0.75726      4.03014      7.74842         0.000122     -0.002230      0.001571
      2.25310      2.37575      5.17710        -0.000252     -0.000509      0.000677
      0.75313      0.65465      5.37920        -0.002122      0.002830     -0.008990
      2.25407      5.40315     12.44442         0.002122     -0.002830      0.008990
      0.75547      3.80887     10.16798        -0.000129      0.002665     -0.001686
      2.25173      2.24892      7.65564         0.000129     -0.002665      0.001686
      2.24978      2.39113     12.67237         0.003942      0.008576      0.000556
      0.75124      0.84475     10.12439         0.001003      0.002286     -0.001104
      0.75742      3.66667      5.15125        -0.003942     -0.008576     -0.000556
      2.25596      5.21304      7.69923        -0.001003     -0.002286      0.001104
      2.25417      5.25635      2.83052        -0.000906     -0.004570      0.000121
      0.75303      0.80144     14.99309         0.000906      0.004570     -0.000121
      2.25093      2.23326      2.95832        -0.001682     -0.002973      0.002024
      0.75627      3.82453     14.86530         0.001682      0.002973     -0.002024
      0.75028      0.77504      0.97193        -0.000188     -0.001289      0.000568
      2.25692      5.28276     16.85168         0.000188      0.001289     -0.000568
      0.75442      3.70041      0.97968        -0.000368     -0.001819      0.000139
      2.25278      2.35738     16.84394         0.000368      0.001819     -0.000139
 -----------------------------------------------------------------------------------
    total drift:                                0.000000      0.000000     -0.000000
```

The table follows the longest of each kind of bond that the unstrained crystal has, which are the contacts within 1.2 times an atom's nearest distance and under 1 Å longer than the sum of the covalent radii, or else under 1.1 times that sum, counting only a cation's distances to anions. Together, the steps are:

| strain (%) | stress (GPa) | energy (meV/atom) | volume (Å³/atom) | space group | cell's moment (μB) | largest atom's moment (μB) | longest Ag–O (Å) | longest Cu–O (Å) | longest Na–O (Å) |
| --- | --- | --- | --- | --- | --- | --- | --- | --- | --- |
| 0.00 | 0.142 | 0.00 | 13.091 | P21/m | 1.57 | 0.63 | 2.277 | 1.919 | 2.571 |
| 3.00 | 6.159 | 7.40 | 13.191 | P21/m | 1.58 | 0.65 | 2.256 | 1.944 | 2.521 |
| 6.09 | 10.656 | 27.75 | 13.262 | P21/m | 1.60 | 0.67 | 2.223 | 1.976 | 2.482 |

In the relaxed steps the other five stresses stay within 0.025 GPa of the unstrained cell's. The first step's rise in stress over its strain is 200.6 GPa, where the elastic tensor, calculated separately, gives 223.6 for a very small one. The work of a step is the mean of stress times volume at its two ends, times its logarithmic strain, summed over the components. Up to step 2 that comes to 27.5 meV per atom, against a rise in energy of 27.8.

The stress was at its highest in the last relaxed step, and the steps ended there, so that stress, 10.66 GPa at a strain of 6.1%, is only a lower bound on this path's strength.

### The pull along [−1 0 0]

In Cartesian axes the pull is along (0.00, 1.00, 0.00). Each step adds a strain of 3% to the last cell.

Step 1:

```
point 1
DAV:  29    -0.385837881865E+03   -0.48260E-06   -0.14648E-06 80085   0.168E-02
   1 F= -.38583788E+03 E0= -.38583788E+03  d E =0.000000E+00  mag=     1.6230
  in kB      -5.22394   -40.22794    -8.94160    -0.09511    -0.09967    -0.07600
  largest force 33.7 meV/Å
point 2
DAV:  14    -0.385838908397E+03   -0.50833E-06   -0.91679E-07 71880   0.200E-02
   1 F= -.38583891E+03 E0= -.38583891E+03  d E =0.000000E+00  mag=     1.6365
  in kB     -10.16867   -41.82469   -10.35341    -0.15204    -0.09137    -0.06598
  largest force 9.8 meV/Å
point 3
DAV:  26    -0.385838906679E+03    0.25461E-06   -0.75670E-06140295   0.542E-02
   1 F= -.38583891E+03 E0= -.38583891E+03  d E =0.000000E+00  mag=     1.6388
  in kB     -10.07983   -41.74601   -10.21664    -0.14792    -0.08242    -0.06506
  largest force 8.4 meV/Å
point 4
DAV:  11    -0.385838998542E+03   -0.52663E-06   -0.95096E-07 75525   0.153E-02
   1 F= -.38583900E+03 E0= -.38583900E+03  d E =0.000000E+00  mag=     1.6361
  in kB      -9.80724   -41.45852   -10.37689    -0.16312    -0.11168    -0.10573
  largest force 9.4 meV/Å
```

The last point's cell, positions and forces are:

```
  volume of cell :      317.13
      direct lattice vectors                 reciprocal lattice vectors
     2.812149322 -0.002988115  0.000295580     0.355599389 -0.000484432 -0.000099547
     0.008447624  6.203447961 -0.011869619     0.000171449  0.161197447 -0.001565225
     0.005329329  0.176505739 18.178334952    -0.000005670  0.000105262  0.055009518

 POSITION                                       TOTAL-FORCE (eV/Angst)
 -----------------------------------------------------------------------------------
      0.71106      1.27395     13.13735        -0.000648     -0.003225      0.001139
      2.12086      5.92306     10.45005        -0.000346     -0.001996      0.002765
      0.70507      0.45390      7.71672         0.000346      0.001996     -0.002765
      2.11486      5.10301      5.02941         0.000648      0.003225     -0.001139
      0.71407      3.89309     12.88303        -0.000155      0.001479      0.000564
      2.11504      2.13421     10.16960         0.000095      0.002207     -0.000474
      0.71088      4.24276      7.99716        -0.000095     -0.002207      0.000474
      2.11186      2.48387      5.28374         0.000155     -0.001479     -0.000564
      0.70251      0.66165      5.45278         0.006264      0.004921      0.005037
      2.12341      5.71531     12.71398        -0.006264     -0.004921     -0.005037
      0.71181      4.00549     10.38976         0.000533      0.000693      0.000218
      2.11411      2.37147      7.77701        -0.000533     -0.000693     -0.000218
      2.11860      2.57039     12.96424        -0.001746     -0.005773     -0.000826
      0.70769      0.92897     10.30678        -0.000837     -0.003810     -0.000350
      0.70732      3.80658      5.20252         0.001746      0.005773      0.000826
      2.11824      5.44800      7.85998         0.000837      0.003810      0.000350
      2.11622      5.49423      2.88228         0.001657      0.001605     -0.000742
      0.70971      0.88274     15.28448        -0.001657     -0.001605      0.000742
      2.11189      2.27871      3.02749         0.001511      0.001176      0.000210
      0.71403      4.09826     15.13927        -0.001511     -0.001176     -0.000210
      0.70395      0.82267      0.97780         0.000015     -0.000789      0.000625
      2.12197      5.55429     17.18896        -0.000015      0.000789     -0.000625
      0.70818      3.82725      1.03537         0.000025     -0.000021     -0.000679
      2.11775      2.54971     17.13140        -0.000025      0.000021      0.000679
 -----------------------------------------------------------------------------------
    total drift:                                0.000000      0.000000     -0.000000
```

Step 2:

```
point 1
DAV:  24    -0.385589591751E+03   -0.73292E-06   -0.30497E-06 97935   0.234E-02
   1 F= -.38558959E+03 E0= -.38558959E+03  d E =0.000000E+00  mag=     1.6675
  in kB      -7.92797   -60.58848   -10.99297    -0.19601    -0.41630    -0.08010
  largest force 40.7 meV/Å
point 2
DAV:  12    -0.385590539689E+03    0.11086E-05   -0.10166E-06 73635   0.210E-02
   1 F= -.38559054E+03 E0= -.38559054E+03  d E =0.000000E+00  mag=     1.6742
  in kB      -9.51176   -60.02675   -10.08778    -0.18901     0.01073    -0.06947
  largest force 6.4 meV/Å
```

The last point's cell, positions and forces are:

```
  volume of cell :      320.08
      direct lattice vectors                 reciprocal lattice vectors
     2.803345298 -0.002932395  0.000309350     0.356716171 -0.000488346 -0.000103782
     0.008743024  6.389547776 -0.014763987     0.000163874  0.156501873 -0.001515348
     0.005435603  0.173012496 17.868949728    -0.000006040  0.000129316  0.055961748

 POSITION                                       TOTAL-FORCE (eV/Angst)
 -----------------------------------------------------------------------------------
      0.70883      1.34087     12.95956         0.000008      0.004325      0.001613
      2.11444      6.13339     10.28135        -0.000049     -0.001778     -0.002199
      0.70309      0.42624      7.57315         0.000049      0.001778      0.002199
      2.10870      5.21876      4.89494        -0.000008     -0.004325     -0.001613
      0.71180      3.99183     12.65565         0.000063     -0.003270     -0.000559
      2.10839      2.17617      9.99797         0.000165      0.001446      0.001162
      0.70913      4.38346      7.85652        -0.000165     -0.001446     -0.001162
      2.10572      2.56779      5.19884        -0.000063      0.003270      0.000559
      0.70040      0.65395      5.32533        -0.000006     -0.000458      0.000887
      2.11713      5.90568     12.52916         0.000006      0.000458     -0.000887
      0.70994      4.12280     10.22672         0.000345     -0.004345      0.000928
      2.10759      2.43683      7.62778        -0.000345      0.004345     -0.000928
      2.11198      2.64908     12.76654        -0.000078      0.005494     -0.003234
      0.70538      0.96140     10.13709         0.000086     -0.001978      0.002949
      0.70554      3.91054      5.08795         0.000078     -0.005494      0.003234
      2.11214      5.59823      7.71741        -0.000086      0.001978     -0.002949
      2.11000      5.69778      2.76363         0.000043      0.000595     -0.001953
      0.70752      0.86185     15.09087        -0.000043     -0.000595      0.001953
      2.10532      2.28424      2.97127         0.000017      0.002128     -0.002302
      0.71220      4.27539     14.88323        -0.000017     -0.002128      0.002302
      0.70184      0.88718      0.89699         0.000043     -0.000086     -0.001715
      2.11568      5.67245     16.95750        -0.000043      0.000086      0.001715
      0.70610      3.89437      1.05320         0.000046      0.001610      0.000646
      2.11142      2.66526     16.80130        -0.000046     -0.001610     -0.000646
 -----------------------------------------------------------------------------------
    total drift:                                0.000000      0.000000     -0.000000
```
